# Phonons of ScF3 in DFT: Sc3Si2As3F32

Calculated with VASP (r²SCAN+rVV10) and phonopy.

## The displacements

| Run | Atom | Displacement (Å) | Energy above the undisplaced cell (meV) | Restoring force over displacement (eV/Å²) | Electronic steps |
| --- | --- | --- | --- | --- | --- |
| 1 | F 1 | −0.0100 0.0173 0.0000 | 7.38 | 9.478 | 10 |
| 2 | F 1 | 0.0000 −0.0109 0.0168 | 7.38 | 9.651 | 10 |
| 3 | Sc 49 | 0.0000 −0.0109 0.0168 | 9.50 | 19.916 | 12 |
| 4 | F 1 | 0.0100 −0.0173 0.0000 | 7.26 | 9.070 | 10 |
| 5 | F 1 | 0.0000 0.0109 −0.0168 | 7.51 | 10.070 | 10 |
| 6 | Sc 49 | 0.0000 0.0109 −0.0168 | 9.50 | 19.917 | 12 |

## The run that the report quotes

```
DAV:   6    -0.625887128283E+03   -0.44156E-03   -0.99650E-03  1056   0.610E-01    0.130E-01
DAV:   7    -0.625886855522E+03    0.27276E-03   -0.68698E-04  1096   0.187E-01    0.604E-02
DAV:   8    -0.625886767239E+03    0.88283E-04   -0.40661E-04  1168   0.810E-02    0.831E-03
DAV:   9    -0.625886742274E+03    0.24965E-04   -0.43954E-05  1088   0.374E-02    0.214E-03
DAV:  10    -0.625886740067E+03    0.22071E-05   -0.23976E-06   496   0.147E-02    0.366E-03
DAV:  11    -0.625886737868E+03    0.21995E-05   -0.10946E-06   496   0.121E-02    0.165E-03
DAV:  12    -0.625886738106E+03   -0.23858E-06   -0.71925E-07   496   0.608E-03
   1 F= -.62588674E+03 E0= -.62588674E+03  d E =-.149856E-36
```

```
  FREE ENERGIE OF THE ION-ELECTRON SYSTEM (eV)
  ---------------------------------------------------
  free  energy   TOTEN  =      -625.88673811 eV

  energy  without entropy=     -625.88673811  energy(sigma->0) =     -625.88673811
 POSITION                                       TOTAL-FORCE (eV/Angst)
 -----------------------------------------------------------------------------------
      1.02004      1.76675      3.52680         0.032184     -0.084529      0.064364
      3.65647      6.33319      3.52680         0.000027     -0.002219      0.002230
     -1.61640      6.33319      3.52680        -0.000406     -0.001576      0.005559
      1.02004     10.89963      3.52680         0.008270     -0.005712      0.006603
      1.02004     -1.27754      8.22920        -0.003220      0.005867     -0.013844
      3.65647      3.28890      8.22920        -0.002764     -0.004653     -0.002226
     -1.61640      3.28890      8.22920        -0.000963     -0.004049     -0.002051
      1.02004      7.85534      8.22920        -0.012311      0.001427     -0.010192
     -1.61640      2.79968      3.52680        -0.052857     -0.002406      0.047325
      1.02004      7.36612      3.52680        -0.001342      0.003242      0.002727
     -4.25283      7.36612      3.52680        -0.002374      0.006630      0.001411
     -1.61640     11.93256      3.52680        -0.014242     -0.004879      0.009344
     -1.61640     -0.24461      8.22920         0.003591      0.011187     -0.013337
      1.02004      4.32183      8.22920        -0.001431      0.001271     -0.002265
     -4.25283      4.32183      8.22920         0.001266     -0.001616     -0.004526
     -1.61640      8.88827      8.22920         0.005882      0.009128     -0.008497
      0.59636      4.56644      3.52680         0.006444     -0.005126      0.018428
      3.23280      9.13287      3.52680         0.008426      0.013360      0.006187
     -2.04007      9.13287      3.52680        -0.002943      0.012436      0.007008
      0.59636     13.69931      3.52680         0.003175     -0.001363      0.002527
      0.59636      1.52215      8.22920         0.002867      0.001210     -0.003613
      3.23280      6.08858      8.22920        -0.002630     -0.012091     -0.013364
     -2.04007      6.08858      8.22920         0.005795     -0.007845     -0.009248
      0.59636     10.65502      8.22920         0.002763     -0.001134     -0.002384
     -1.02004      4.32183      1.17560         0.026325     -0.069083      0.056337
      1.61640      8.88827      1.17560         0.001973      0.004479      0.001537
     -3.65647      8.88827      1.17560         0.001673      0.005064      0.004992
     -1.02004     13.45470      1.17560         0.010215      0.000986      0.005905
     -1.02004      1.27754      5.87800        -0.001116      0.012594     -0.014649
      1.61640      5.84397      5.87800        -0.000671      0.001971     -0.002852
     -3.65647      5.84397      5.87800         0.001073      0.002681     -0.002760
     -1.02004     10.41041      5.87800        -0.010356      0.008107     -0.010939
      1.61640      3.28890      1.17560        -0.045494     -0.007479      0.044902
      4.25283      7.85534      1.17560         0.001086     -0.001950      0.002800
     -1.02004      7.85534      1.17560         0.000090      0.001464      0.001373
      1.61640     12.42177      1.17560        -0.011642     -0.010021      0.009306
      1.61640      0.24461      5.87800         0.005988      0.006027     -0.013369
      4.25283      4.81105      5.87800         0.001065     -0.003904     -0.002277
     -1.02004      4.81105      5.87800         0.003631     -0.006870     -0.004456
      1.61640      9.37748      5.87800         0.008338      0.004008     -0.008459
     -0.59636      1.52215      1.17560         0.001694     -0.003193      0.019124
      2.04007      6.08858      1.17560         0.003034      0.014243      0.005914
     -3.23280      6.08858      1.17560        -0.008162      0.013360      0.006739
     -0.59636     10.65502      1.17560        -0.002218     -0.000394      0.002210
     -0.59636     -1.52215      5.87800        -0.002396      0.002239     -0.003882
      2.04007      3.04429      5.87800        -0.007986     -0.011118     -0.013761
     -3.23280      3.04429      5.87800         0.000524     -0.006845     -0.009490
     -0.59636      7.61073      5.87800        -0.002657     -0.000049     -0.002618
      0.00000      3.03342      2.36799        -0.000130      0.209284     -0.339006
      2.63643      7.61073      2.35120        -0.007508     -0.018496     -0.016517
     -2.63643      7.61073      2.35120         0.005180     -0.022032     -0.016610
     -0.00000     12.17717      2.35120         0.002438      0.011252     -0.023225
      0.00000      0.00000      7.05360        -0.002777     -0.020790      0.034397
      2.63643      4.56644      7.05360         0.008248      0.017251      0.018878
     -2.63643      4.56644      7.05360        -0.005462      0.012212      0.018951
     -0.00000      9.13287      7.05360         0.000023     -0.009511      0.017922
      0.00000      0.00000      0.00000        -0.001616      0.012383     -0.002735
      2.63643      4.56644      0.00000        -0.039576     -0.028430      0.031624
     -2.63643      4.56644      0.00000         0.063254     -0.012642      0.041541
      0.00000      9.13287      0.00000        -0.000975     -0.002041      0.002466
      0.00000     -3.04429      4.70240        -0.000864     -0.002209      0.002452
      2.63643      1.52215      4.70240         0.063944     -0.012753      0.041723
     -2.63643      1.52215      4.70240        -0.039872     -0.028077      0.031433
      0.00000      6.08858      4.70240        -0.001522      0.011720     -0.003084
 -----------------------------------------------------------------------------------
    total drift:                                0.000226     -0.000146      0.000203
```

## Frequencies at the wave vectors that the supercell holds, in THz

(0.500, 0.000, 0.500): 1.81 1.83 2.94 3.61 4.05 4.21 4.67 4.80 5.39 5.47 6.15 6.28 6.72 7.08 8.63 13.01 13.05 13.71 13.73 13.75 13.78 14.67 17.05 17.88

(0.500, 0.500, 0.500): 2.66 2.66 3.38 3.38 3.85 3.85 5.24 5.24 6.09 6.09 6.85 6.85 9.36 9.36 9.68 9.68 10.81 10.81 14.06 14.06 14.08 14.08 19.05 19.05

(0.000, 0.000, 0.500): 3.08 3.08 3.08 3.08 4.17 4.17 5.76 5.76 5.76 5.76 6.29 6.29 9.60 9.60 9.60 9.60 10.51 10.51 14.03 14.03 14.03 14.03 19.52 19.52

Further known sources of error: the phonons' missing dipole–dipole term.
